# A search for the easiest hydrolysis for F3-1: Na4MnSiPt2Pb4CSeF36

Its self-consistent runs, the preliminary ones and those for corrections included. Energies and band edges depend on the cutoff and k-points, and different programs and functionals share no zero
| Program | Functional | Cutoff (eV) | Cell | Å³/atom | k-points | Energy (eV) | Pressure (GPa) | Largest force (eV/Å) |
| --- | --- | --- | --- | --- | --- | --- | --- | --- |
| VASP | r2scan+rvv10 (spin) | 500 | C2F8 | 15.412 | 13 | −62.23795 |  | 0.0774 |
| VASP | r2scan+rvv10 | 600 | C2F8 | 11.809 | 9 | −62.41822 | −0.097 | 0.0255 |
| VASP | r2scan+rvv10 | 600 | C2F8 | 11.789 | 12 | −62.41856 | 0.085 | 0.0128 |
| VASP | r2scan+rvv10 | 600 | C2F8 | 11.789 | 57 | −62.41869 | −0.056 | 0.0126 |
| VASP | r2scan+rvv10 (spin) | 500 | Pb4F8 | 16.100 | 12 | −275.77993 |  | 0.0422 |
| VASP | r2scan+rvv10 | 600 | Pb4F8 | 15.566 | 9 | −275.79955 | 0.082 | 0.0083 |
| VASP | r2scan+rvv10 | 600 | Pb4F8 | 15.566 | 28 | −275.79921 | 0.017 | 0.0084 |
| VASP | r2scan+rvv10 (spin) | 500 | F12Mn2Na4 | 12.813 | 9 | −132.09667 |  | 0.0546 |
| VASP | r2scan+rvv10 (spin) | 600 | F12Mn2Na4 | 12.633 | 6 | −132.11144 | 0.012 | 0.0038 |
| VASP | r2scan+rvv10 | 500 | F12Mn2Na4 | 12.633 | 6 | −125.92114 |  | 0.1809 |
| VASP | r2scan+rvv10 (spin) | 500 | F12Mn2Na4 | 12.633 | 6 | −132.09822 |  | 0.0323 |
| VASP | r2scan+rvv10 (spin) | 500 | F12Mn2Na4 | 12.633 | 6 | −132.09770 |  | 0.0301 |
| VASP | r2scan+rvv10 (spin) | 500 | F24Mn4Na8 | 12.633 | 9 | −264.18797 |  | 0.0324 |
| VASP | r2scan+rvv10 (spin) | 500 | F12Mn2Na4 | 12.633 | 9 | −132.09672 |  | 0.0326 |
| VASP | r2scan+rvv10 (spin) | 600 | F12Mn2Na4 | 12.633 | 18 | −132.11116 | 0.102 | 0.0036 |
| VASP | r2scan+rvv10 (spin) | 500 | Pt1Pb1F6 | 13.181 | 12 | −139.65798 |  | 0.0287 |
| VASP | r2scan+rvv10 | 600 | Pt1Pb1F6 | 12.814 | 12 | −139.67131 | 0.007 | 0.0065 |
| VASP | r2scan+rvv10 | 600 | Pt1Pb1F6 | 12.814 | 46 | −139.67311 | −0.004 | 0.0064 |
| VASP | r2scan+rvv10 (spin) | 500 | Se4Pb4F24 | 14.896 | 7 | −414.54296 |  | 0.2742 |
| VASP | r2scan+rvv10 | 600 | Se4Pb4F24 | 14.107 | 5 | −414.62531 | 0.047 | 0.0155 |
| VASP | r2scan+rvv10 | 600 | Se4Pb4F24 | 14.107 | 20 | −414.62282 | −0.005 | 0.0150 |
| VASP | r2scan+rvv10 (spin) | 500 | Pb1Mn1F6 | 12.716 | 12 | −110.29624 |  | 0.0325 |
| VASP | r2scan+rvv10 (spin) | 600 | Pb1Mn1F6 | 12.463 | 12 | −110.31733 | −0.087 | 0.0268 |
| VASP | r2scan+rvv10 | 500 | Pb1Mn1F6 | 12.463 | 12 | −107.39823 |  | 0.0822 |
| VASP | r2scan+rvv10 (spin) | 500 | Pb1Mn1F6 | 12.463 | 12 | −110.30834 |  | 0.0230 |
| VASP | r2scan+rvv10 (spin) | 500 | Pb2Mn2F12 | 12.463 | 6 | −220.62034 |  | 0.0262 |
| VASP | r2scan+rvv10 (spin) | 500 | Pb2Mn2F12 | 12.463 | 14 | −220.61624 |  | 0.0215 |
| VASP | r2scan+rvv10 (spin) | 500 | Pb1Mn1F6 | 12.463 | 13 | −110.30546 |  | 0.0224 |
| VASP | r2scan+rvv10 (spin) | 600 | Pb1Mn1F6 | 12.463 | 38 | −110.31721 | −0.010 | 0.0267 |
| VASP | r2scan+rvv10 (spin) | 500 | Na6Pt3F18 | 14.117 | 6 | −286.09240 |  | 0.0504 |
| VASP | r2scan+rvv10 | 600 | Na6Pt3F18 | 13.855 | 3 | −286.05420 | −0.038 | 0.0093 |
| VASP | r2scan+rvv10 | 600 | Na6Pt3F18 | 13.855 | 14 | −286.05767 | −0.304 | 0.0066 |
| VASP | r2scan+rvv10 (spin) | 500 | Si1Pb1F6 | 12.097 | 12 | −106.62931 |  | 0.0433 |
| VASP | r2scan+rvv10 | 600 | Si1Pb1F6 | 11.846 | 12 | −106.63113 | 0.112 | 0.0025 |
| VASP | r2scan+rvv10 | 600 | Si1Pb1F6 | 11.846 | 38 | −106.63112 | 0.053 | 0.0035 |
| VASP | r2scan+rvv10 | 600 | O1H2 | 650.000 | 1 | −15.06425 | −0.002 | 0.0013 |
| VASP | r2scan+rvv10 | 600 | O1H2 | 650.000 | 1 | −15.06427 | −0.002 | 0.0012 |
| VASP | r2scan+rvv10 | 600 | F1H1 | 975.000 | 1 | −9.02222 | 0.001 | 0.0002 |
| VASP | r2scan+rvv10 (spin) | 500 | C4O8 | 17.268 | 4 | −101.83379 |  | 0.3835 |
| VASP | r2scan+rvv10 | 600 | C4O8 | 13.412 | 4 | −102.13509 | −0.075 | 0.0238 |
| VASP | r2scan+rvv10 | 600 | C4O8 | 13.446 | 4 | −102.13466 | −0.008 | 0.0006 |
| VASP | r2scan+rvv10 | 600 | C4O8 | 13.446 | 15 | −102.13500 | −0.185 | 0.0004 |
| VASP | r2scan+rvv10 (spin) | 500 | Se4F16 | 16.294 | 8 | −138.18977 |  | 0.1447 |
| VASP | r2scan+rvv10 | 600 | Se4F16 | 14.535 | 6 | −138.24220 | 0.032 | 0.0110 |
| VASP | r2scan+rvv10 | 600 | Se4F16 | 14.634 | 6 | −138.24771 | −0.061 | 0.0101 |
| VASP | r2scan+rvv10 | 600 | Se4F16 | 14.634 | 24 | −138.24702 | −0.115 | 0.0100 |
| VASP | r2scan+rvv10 (spin) | 500 | Pt2O4 | 10.740 | 20 | −129.20267 |  | 0.1480 |
| VASP | r2scan+rvv10 | 600 | Pt2O4 | 10.629 | 20 | −129.21823 | 0.181 | 0.0192 |
| VASP | r2scan+rvv10 | 600 | Pt2O4 | 10.629 | 84 | −129.21918 | 0.134 | 0.0198 |
| VASP | r2scan+rvv10 | 600 | Pt2O4 | 10.629 | 63 | −129.21937 | 0.137 | 0.0199 |
| VASP | r2scan+rvv10 (spin) | 500 | Na2H6F8 | 9.233 | 10 | −82.63295 |  | 0.1183 |
| VASP | r2scan+rvv10 | 600 | Na2H6F8 | 9.134 | 6 | −82.64692 | 0.034 | 0.0019 |
| VASP | r2scan+rvv10 | 600 | Na2H6F8 | 9.134 | 26 | −82.64249 | −0.146 | 0.0017 |
| VASP | r2scan+rvv10 (spin) | 500 | F6H2Pb2 | 12.619 | 14 | −157.37152 |  | 0.1783 |
| VASP | r2scan+rvv10 | 600 | F6H2Pb2 | 12.227 | 11 | −157.38950 | −0.054 | 0.0213 |
| VASP | r2scan+rvv10 | 600 | F6H2Pb2 | 12.227 | 53 | −157.38950 | −0.075 | 0.0214 |
| VASP | r2scan+rvv10 (spin) | 500 | Na4Se4F20 | 14.483 | 8 | −187.91937 |  | 0.3881 |
| VASP | r2scan+rvv10 | 600 | Na4Se4F20 | 14.000 | 6 | −187.93230 | 0.013 | 0.0110 |
| VASP | r2scan+rvv10 | 600 | Na4Se4F20 | 14.000 | 20 | −187.93483 | 0.003 | 0.0100 |
| VASP | r2scan+rvv10 (spin) | 500 | Na2Mn1H2F8 | 10.603 | 14 | −85.39073 |  | 0.2364 |
| VASP | r2scan+rvv10 (spin) | 600 | Na2Mn1H2F8 | 10.415 | 10 | −85.42181 | −0.000 | 0.0022 |
| VASP | r2scan+rvv10 | 500 | Na2Mn1H2F8 | 10.415 | 14 | −82.35204 |  | 0.2631 |
| VASP | r2scan+rvv10 (spin) | 500 | Na2Mn1H2F8 | 10.415 | 14 | −85.41112 |  | 0.0798 |
| VASP | r2scan+rvv10 (spin) | 500 | Na4Mn2H4F16 | 10.415 | 8 | −170.80427 |  | 0.0714 |
| VASP | r2scan+rvv10 (spin) | 600 | Na2Mn1H2F8 | 10.415 | 52 | −85.42199 | 0.023 | 0.0025 |
| VASP | r2scan+rvv10 (spin) | 500 | Na2Pt1H2F8 | 11.427 | 14 | −114.68103 |  | 0.1438 |
| VASP | r2scan+rvv10 | 600 | Na2Pt1H2F8 | 11.006 | 10 | −114.69841 | 0.098 | 0.0237 |
| VASP | r2scan+rvv10 | 600 | Na2Pt1H2F8 | 11.006 | 46 | −114.69972 | 0.093 | 0.0241 |
| VASP | r2scan+rvv10 | 600 | C1O2 | 650.000 | 1 | −25.19194 | −0.000 | 0.0065 |
| VASP | r2scan+rvv10 | 600 | C1O2 | 650.000 | 1 | −25.19194 | −0.000 | 0.0066 |
